# A search under pressure: AlAsXeO5

DFT here is VASP in r²SCAN+rVV10.

S7 at 5 GPa, as DFT relaxed it:
R-3m; a 5.530, b 5.530, c 56.420, α 90.0, β 90.0, γ 120.0
Al 6c 0.333 0.667 0.101
Al 6c 0.000 0.000 0.292
As 6c 0.667 0.333 0.101
As 6c 0.333 0.667 0.293
Xe 3b 0.333 0.667 0.167
Xe 6c 0.667 0.333 0.191
Xe 3a 0.000 0.000 0.000
O 6c 0.667 0.333 0.071
O 6c 0.667 0.333 0.251
O 18h 0.163 0.326 0.222
O 6c 0.333 0.667 0.263
O 6c 0.000 0.000 0.060
O 18h 0.496 0.992 0.031
Al has 4 O at 1.72–1.73 Å; As has 4 O at 1.66 Å; Xe has 0 to 14 O at 3.26–3.42 Å; O–O contacts of 1.21 Å.

VASP's OSZICAR for S7 at 5 GPa, and the stress from its OUTCAR, to which the script adds a correction for the finite basis (the Pulay stress):
       N       E                     dE             d eps       ncg     rms          rms(c)
DAV:   1     0.446906532043E+04    0.44691E+04   -0.85332E+04 19052   0.501E+03
DAV:   2     0.870860342717E+03   -0.35982E+04   -0.32434E+04 13072   0.160E+03
DAV:   3    -0.272950108123E+03   -0.11438E+04   -0.10658E+04 15144   0.429E+02
DAV:   4    -0.419485290014E+03   -0.14654E+03   -0.14282E+03 14680   0.166E+02
DAV:   5    -0.427454106447E+03   -0.79688E+01   -0.78649E+01 15784   0.460E+01
DAV:   6    -0.427733434698E+03   -0.27933E+00   -0.27759E+00 15656   0.749E+00    0.361E+01
DAV:   7    -0.350074950532E+03    0.77658E+02   -0.14302E+01 18472   0.311E+01    0.248E+01
DAV:   8    -0.342814340221E+03    0.72606E+01   -0.61124E+01 19488   0.476E+01    0.123E+01
DAV:   9    -0.342781446540E+03    0.32894E-01   -0.49767E+00 16192   0.124E+01    0.893E+00
DAV:  10    -0.342751385316E+03    0.30061E-01   -0.96639E-01 19488   0.735E+00    0.515E+00
DAV:  11    -0.342850170915E+03   -0.98786E-01   -0.39121E-01 15768   0.387E+00    0.103E+00
DAV:  12    -0.342860869109E+03   -0.10698E-01   -0.71678E-02 14808   0.166E+00    0.513E-01
DAV:  13    -0.342860720611E+03    0.14850E-03   -0.11610E-02 16392   0.575E-01    0.272E-01
DAV:  14    -0.342861266789E+03   -0.54618E-03   -0.33945E-03 18216   0.346E-01    0.163E-01
DAV:  15    -0.342861569789E+03   -0.30300E-03   -0.17537E-03 15560   0.262E-01    0.603E-02
DAV:  16    -0.342861553087E+03    0.16701E-04   -0.28586E-04 16416   0.128E-01    0.388E-02
DAV:  17    -0.342861533542E+03    0.19545E-04   -0.83617E-05 14832   0.540E-02    0.178E-02
DAV:  18    -0.342861526676E+03    0.68665E-05   -0.24999E-05 10928   0.365E-02
   1 F= -.34286153E+03 E0= -.34286153E+03  d E =-.173687E-36  mag=     4.0000
  in kB      49.44830    49.44830    49.27572     0.00000     0.00000     0.00000
  external pressure =       49.39 kB  Pullay stress =        0.00 kB

S6 at 5 GPa, as DFT relaxed it:
R-3m; a 5.523, b 5.523, c 56.936, α 90.0, β 90.0, γ 120.0
Al 6c 0.000 0.000 0.767
Al 6c 0.667 0.333 0.959
As 6c 0.667 0.333 0.767
As 6c 0.333 0.667 0.960
Xe 3b 0.667 0.333 0.833
Xe 6c 0.000 0.000 0.858
Xe 3a 0.000 0.000 0.000
O 6c 0.667 0.333 0.738
O 6c 0.000 0.000 0.919
O 18h 0.504 0.496 0.890
O 6c 0.333 0.667 0.930
O 6c 0.333 0.667 0.727
O 18h 0.837 0.163 0.697
Al has 4 O at 1.72–1.73 Å; As has 4 O at 1.66 Å; Xe has 0 or 14 O at 3.26–3.41 Å; O–O contacts of 1.21 Å.

VASP's OSZICAR for S6 at 5 GPa, and the stress from its OUTCAR, to which the script adds a correction for the finite basis (the Pulay stress):
       N       E                     dE             d eps       ncg     rms          rms(c)
DAV:   1     0.444055613100E+04    0.44406E+04   -0.84864E+04 19344   0.493E+03
DAV:   2     0.863570148446E+03   -0.35770E+04   -0.32027E+04 13384   0.163E+03
DAV:   3    -0.274565738739E+03   -0.11381E+04   -0.10591E+04 15312   0.427E+02
DAV:   4    -0.419388711403E+03   -0.14482E+03   -0.14129E+03 14728   0.164E+02
DAV:   5    -0.427542082754E+03   -0.81534E+01   -0.80562E+01 16088   0.470E+01
DAV:   6    -0.427808732418E+03   -0.26665E+00   -0.26497E+00 15440   0.725E+00    0.362E+01
DAV:   7    -0.350145935967E+03    0.77663E+02   -0.13994E+01 18648   0.308E+01    0.248E+01
DAV:   8    -0.342897540252E+03    0.72484E+01   -0.60090E+01 19792   0.470E+01    0.123E+01
DAV:   9    -0.342859920078E+03    0.37620E-01   -0.49507E+00 16472   0.122E+01    0.893E+00
DAV:  10    -0.342828091503E+03    0.31829E-01   -0.95757E-01 19904   0.726E+00    0.516E+00
DAV:  11    -0.342927449651E+03   -0.99358E-01   -0.38282E-01 15992   0.384E+00    0.103E+00
DAV:  12    -0.342938382164E+03   -0.10933E-01   -0.73627E-02 14928   0.166E+00    0.520E-01
DAV:  13    -0.342938130471E+03    0.25169E-03   -0.11432E-02 16640   0.565E-01    0.281E-01
DAV:  14    -0.342938674250E+03   -0.54378E-03   -0.35693E-03 18488   0.356E-01    0.165E-01
DAV:  15    -0.342938968670E+03   -0.29442E-03   -0.17595E-03 15680   0.259E-01    0.608E-02
DAV:  16    -0.342938948057E+03    0.20613E-04   -0.28968E-04 16272   0.121E-01    0.391E-02
DAV:  17    -0.342938928515E+03    0.19542E-04   -0.82295E-05 14936   0.546E-02    0.168E-02
DAV:  18    -0.342938922818E+03    0.56970E-05   -0.25565E-05 11080   0.431E-02
   1 F= -.34293892E+03 E0= -.34293892E+03  d E =-.364936E-23  mag=     4.0000
  in kB      49.27204    49.27204    49.07762     0.00000     0.00000    -0.00000
  external pressure =       49.21 kB  Pullay stress =        0.00 kB

P1 at 5 GPa, as DFT relaxed it:
P-1; a 5.018, b 10.172, c 10.372, α 67.7, β 89.3, γ 89.4
Al 2i 0.678 0.184 0.934
Al 2i 0.672 0.683 0.430
As 2i 0.826 0.432 0.678
As 2i 0.820 0.935 0.179
Xe 2i 0.751 0.637 0.949
Xe 2i 0.745 0.939 0.634
O 2i 0.749 0.357 0.254
O 2i 0.252 0.634 0.152
O 2i 0.352 0.151 0.902
O 2i 0.749 0.605 0.608
O 2i 0.153 0.410 0.657
O 2i 0.250 0.738 0.632
O 2i 0.243 0.138 0.649
O 2i 0.337 0.658 0.404
O 2i 0.748 0.109 0.113
O 2i 0.140 0.909 0.149
Al has 4 O at 1.73–1.76 Å; As has 4 O at 1.67–1.68 Å; Xe has 10 or 12 O at 3.13–3.76 Å; O–O contacts of 1.21 Å.

VASP's OSZICAR for P1 at 5 GPa, and the stress from its OUTCAR, to which the script adds a correction for the finite basis (the Pulay stress):
       N       E                     dE             d eps       ncg     rms          rms(c)
DAV:   1     0.445034355512E+04    0.44503E+04   -0.84423E+04 24736   0.497E+03
DAV:   2     0.860926694773E+03   -0.35894E+04   -0.32055E+04 16904   0.162E+03
DAV:   3    -0.274019645526E+03   -0.11349E+04   -0.10549E+04 19592   0.427E+02
DAV:   4    -0.417817730626E+03   -0.14380E+03   -0.14010E+03 19064   0.164E+02
DAV:   5    -0.425584074929E+03   -0.77663E+01   -0.76631E+01 20584   0.454E+01
DAV:   6    -0.425838719776E+03   -0.25464E+00   -0.25296E+00 19936   0.718E+00    0.349E+01
DAV:   7    -0.349167556702E+03    0.76671E+02   -0.13549E+01 24120   0.290E+01    0.241E+01
DAV:   8    -0.342702852531E+03    0.64647E+01   -0.54004E+01 25288   0.436E+01    0.121E+01
DAV:   9    -0.342662622504E+03    0.40230E-01   -0.44950E+00 21304   0.121E+01    0.850E+00
DAV:  10    -0.342683705792E+03   -0.21083E-01   -0.63572E-01 24208   0.637E+00    0.446E+00
DAV:  11    -0.342772807134E+03   -0.89101E-01   -0.35960E-01 20576   0.343E+00    0.762E-01
DAV:  12    -0.342781294997E+03   -0.84879E-02   -0.65293E-02 18216   0.150E+00    0.415E-01
DAV:  13    -0.342781301783E+03   -0.67860E-05   -0.15228E-02 21888   0.724E-01    0.227E-01
DAV:  14    -0.342781247564E+03    0.54219E-04   -0.31037E-03 23336   0.356E-01    0.139E-01
DAV:  15    -0.342781314795E+03   -0.67232E-04   -0.97150E-04 21832   0.186E-01    0.677E-02
DAV:  16    -0.342781328573E+03   -0.13777E-04   -0.28732E-04 20616   0.107E-01    0.437E-02
DAV:  17    -0.342781303216E+03    0.25357E-04   -0.13741E-04 19032   0.543E-02    0.147E-02
DAV:  18    -0.342781298497E+03    0.47185E-05   -0.22414E-05 13600   0.331E-02
   1 F= -.34278130E+03 E0= -.34278130E+03  d E =-.132173E-15  mag=     4.0000
  in kB      48.32066    47.99308    47.56936    -0.29761     0.56881    -0.33726
  external pressure =       47.96 kB  Pullay stress =        0.00 kB

Xe at 5 GPa, as DFT relaxed it:
P63/mmc; a 3.840, b 3.840, c 6.273, α 90.0, β 90.0, γ 120.0
Xe 2d 0.333 0.667 0.750
Xe has 12 neighbours at 3.84 Å.

VASP's OSZICAR for Xe at 5 GPa, and the stress from its OUTCAR, to which the script adds a correction for the finite basis (the Pulay stress):
       N       E                     dE             d eps       ncg     rms          rms(c)
DAV:   1    -0.464928151130E+02   -0.46493E+02   -0.40876E-01  3696   0.211E+00    0.617E-01
DAV:   2    -0.464923345379E+02    0.48058E-03   -0.66247E-03  5328   0.263E-01    0.400E-01
DAV:   3    -0.464923951317E+02   -0.60594E-04   -0.21576E-03  4096   0.129E-01    0.326E-02
DAV:   4    -0.464923833098E+02    0.11822E-04   -0.11567E-04  5280   0.284E-02    0.265E-02
DAV:   5    -0.464923905980E+02   -0.72882E-05   -0.74568E-06  4528   0.105E-02    0.187E-03
DAV:   6    -0.464923902579E+02    0.34015E-06   -0.84301E-08  4336   0.101E-03
   1 F= -.46492390E+02 E0= -.46492390E+02  d E =-.128851E-14
  in kB      49.85744    49.85744    49.84546    -0.00000     0.00000     0.00000
  external pressure =       49.85 kB  Pullay stress =        0.00 kB

AlAsO4 at 5 GPa, as DFT relaxed it:
Cmmm; a 5.949, b 6.246, c 2.816, α 90.0, β 90.0, γ 90.0
Al 2d 0.000 0.000 0.500
As 2b 0.500 0.000 0.000
O 4g 0.200 0.000 0.000
O 4j 0.500 0.808 0.500
Al has 6 O at 1.85–1.92 Å; As has 6 O at 1.78–1.85 Å.

VASP's OSZICAR for AlAsO4 at 5 GPa, and the stress from its OUTCAR, to which the script adds a correction for the finite basis (the Pulay stress):
       N       E                     dE             d eps       ncg     rms          rms(c)
DAV:   1    -0.574597672714E+02   -0.57460E+02   -0.13573E+00  7472   0.120E+01    0.154E+00
DAV:   2    -0.574601122269E+02   -0.34496E-03   -0.54009E-02  9136   0.193E+00    0.129E+00
DAV:   3    -0.574597974877E+02    0.31474E-03   -0.35748E-03  8608   0.469E-01    0.644E-01
DAV:   4    -0.574598856615E+02   -0.88174E-04   -0.72773E-04  9392   0.241E-01    0.495E-02
DAV:   5    -0.574599000984E+02   -0.14437E-04   -0.65620E-05  9136   0.914E-02    0.228E-02
DAV:   6    -0.574599095765E+02   -0.94781E-05   -0.54316E-06  9504   0.254E-02    0.136E-02
DAV:   7    -0.574599159069E+02   -0.63304E-05   -0.99309E-07  6800   0.103E-02    0.177E-03
DAV:   8    -0.574599160640E+02   -0.15709E-06   -0.27010E-07  6080   0.729E-03
   1 F= -.57459916E+02 E0= -.57459916E+02  d E =-.201174E-41
  in kB      47.72397    47.74113    47.65416    -0.00000     0.00000     0.00000
  external pressure =       47.71 kB  Pullay stress =        0.00 kB

O at 5 GPa, as DFT relaxed it:
R-3m; a 2.917, b 2.917, c 10.129, α 90.0, β 90.0, γ 120.0
O 6c 0.000 0.000 0.060
O–O contacts of 1.21 Å.

VASP's OSZICAR for O at 5 GPa, and the stress from its OUTCAR, to which the script adds a correction for the finite basis (the Pulay stress):
       N       E                     dE             d eps       ncg     rms          rms(c)
DAV:   1     0.987589137630E+02    0.98759E+02   -0.66517E+03 74461   0.805E+02
DAV:   2    -0.965554975873E+01   -0.10841E+03   -0.92493E+02 86740   0.302E+02
DAV:   3    -0.157361338806E+02   -0.60806E+01   -0.59597E+01108776   0.724E+01
DAV:   4    -0.158236279131E+02   -0.87494E-01   -0.87416E-01 96907   0.104E+01
DAV:   5    -0.158255166101E+02   -0.18887E-02   -0.18885E-02106163   0.170E+00
DAV:   6    -0.158255681068E+02   -0.51497E-04   -0.51494E-04 99452   0.277E-01    0.593E+00
DAV:   7    -0.114491220980E+02    0.43764E+01   -0.71974E-01 96108   0.126E+01    0.424E+00
DAV:   8    -0.115433946807E+02   -0.94273E-01   -0.25573E-01114614   0.529E+00    0.212E+00
DAV:   9    -0.115112343251E+02    0.32160E-01   -0.12005E-01110434   0.345E+00    0.102E+00
DAV:  10    -0.115326578261E+02   -0.21424E-01   -0.29452E-02 99038   0.204E+00    0.332E-01
DAV:  11    -0.115333939825E+02   -0.73616E-03   -0.23268E-03104036   0.533E-01    0.127E-01
DAV:  12    -0.115334301557E+02   -0.36173E-04   -0.29910E-04 96984   0.224E-01    0.709E-02
DAV:  13    -0.115335530302E+02   -0.12287E-03   -0.12271E-04 89458   0.114E-01    0.131E-02
DAV:  14    -0.115335553584E+02   -0.23282E-05   -0.69917E-06109819   0.234E-02    0.739E-03
DAV:  15    -0.115335556688E+02   -0.31046E-06   -0.51379E-06104157   0.240E-02
   1 F= -.11533556E+02 E0= -.11533556E+02  d E =-.222035E-17  mag=     2.0001
  in kB      44.87303    44.87303    44.71485     0.00000     0.00000     0.00000
  external pressure =       44.82 kB  Pullay stress =        0.00 kB
